# A pull to the peak of the stress for F2-1: ZrTa2In3F23

Its self-consistent runs, the preliminary ones and those for corrections included. Energies and band edges depend on the cutoff and k-points, and different programs and functionals share no zero. A gap that is reported also takes in k-points off these meshes
| Program | Functional | Cutoff (eV) | Cell | Å³/atom | k-points | Energy (eV) | Band edges on its mesh (eV) | Pressure (GPa) | Largest force (eV/Å) |
| --- | --- | --- | --- | --- | --- | --- | --- | --- | --- |
| Our DFT code | r2scan+rvv10 | 500 | In6Zr2Ta4F46 | 13.757 | 10 | −119101.77825 | 1.6472 7.2023 | −0.000 | 0.0006 |
| Our DFT code | r2scan+rvv10 | 500 | In6Zr2Ta4F46 | 13.757 | 30 | −119101.77824 | 1.6455 7.2023 | −0.000 | 0.0006 |
| Our DFT code | r2scan+rvv10 | 500 | In6Zr2Ta4F46 | 13.816 | 11 | −119101.76418 | 1.5967 7.1381 | −0.213 | 0.0020 |
| Our DFT code | r2scan+rvv10 | 500 | In6Zr2Ta4F46 | 13.955 | 11 | −119101.75600 | 1.4794 7.0198 | −0.383 | 0.0028 |
| Our DFT code | r2scan+rvv10 | 500 | In6Zr2Ta4F46 | 13.955 | 11 | −119101.75200 | 1.4776 7.0152 | −0.397 | 0.0016 |
| Our DFT code | r2scan+rvv10 | 500 | In6Zr2Ta4F46 | 13.816 | 11 | −119101.75351 | 1.5943 7.1417 | −0.176 | 0.0007 |
| Our DFT code | r2scan+rvv10 | 500 | In6Zr2Ta4F46 | 13.816 | 11 | −119101.75021 | 1.5981 7.1357 | −0.183 | 0.0012 |
| Our DFT code | r2scan+rvv10 | 500 | In6Zr2Ta4F46 | 13.816 | 11 | −119101.75613 | 1.6053 7.1352 | −0.191 | 0.0019 |
| Our DFT code | r2scan+rvv10 | 500 | In6Zr2Ta4F46 | 13.790 | 11 | −119101.76476 | 1.6189 7.1631 | −0.173 | 0.0004 |
| Our DFT code | r2scan+rvv10 | 500 | In6Zr2Ta4F46 | 13.796 | 11 | −119101.76475 | 1.6139 7.1576 | −0.182 | 0.0008 |
| Our DFT code | r2scan+rvv10 | 500 | In6Zr2Ta4F46 | 13.906 | 11 | −119101.56164 | 1.5344 7.0124 | −0.741 | 0.0015 |
| Our DFT code | r2scan+rvv10 | 500 | In6Zr2Ta4F46 | 13.910 | 11 | −119101.56189 | 1.5310 7.0082 | −0.743 | 0.0003 |
| Our DFT code | r2scan+rvv10 | 500 | In6Zr2Ta4F46 | 14.038 | 11 | −119100.94259 | 1.5008 6.7543 | −1.277 | 0.0004 |
| Our DFT code | r2scan+rvv10 | 500 | In6Zr2Ta4F46 | 14.080 | 11 | −119100.95391 | 1.4532 6.7072 | −1.313 | 0.0008 |
| Our DFT code | r2scan+rvv10 | 500 | In6Zr2Ta4F46 | 14.066 | 11 | −119100.95414 | 1.4638 6.7179 | −1.296 | 0.0007 |
| Our DFT code | r2scan+rvv10 | 500 | In6Zr2Ta4F46 | 14.198 | 11 | −119100.23555 | 1.2816 6.5093 | −1.622 | 0.0068 |
| Our DFT code | r2scan+rvv10 | 500 | In6Zr2Ta4F46 | 14.278 | 11 | −119100.27731 | 1.2069 6.4441 | −1.782 | 0.0041 |
| Our DFT code | r2scan+rvv10 | 500 | In6Zr2Ta4F46 | 14.192 | 11 | −119100.28381 | 1.2823 6.5202 | −1.666 | 0.0086 |
| Our DFT code | r2scan+rvv10 | 500 | In6Zr2Ta4F46 | 14.277 | 11 | −119100.07381 | 1.4112 6.6266 | −1.193 | 0.0055 |
| Our DFT code | r2scan+rvv10 | 500 | In6Zr2Ta4F46 | 14.104 | 11 | −119100.15446 | 1.5562 6.7829 | −1.085 | 0.0033 |
| Our DFT code | r2scan+rvv10 | 500 | In6Zr2Ta4F46 | 14.063 | 11 | −119100.15452 | 1.5896 6.8183 | −1.009 | 0.0055 |
| Our DFT code | r2scan+rvv10 | 500 | In6Zr2Ta4F46 | 14.134 | 11 | −119100.70138 | 1.2806 6.6485 | −1.421 | 0.0066 |
| Our DFT code | r2scan+rvv10 | 500 | In6Zr2Ta4F46 | 14.125 | 11 | −119100.71020 | 1.2839 6.6541 | −1.438 | 0.0108 |
| Our DFT code | r2scan+rvv10 | 500 | In6Zr2Ta4F46 | 14.094 | 11 | −119100.71108 | 1.3095 6.6816 | −1.395 | 0.0076 |
| Our DFT code | r2scan+rvv10 | 500 | In6Zr2Ta4F46 | 14.239 | 11 | −119100.25855 | 1.2911 6.6200 | −1.016 | 0.0063 |
| Our DFT code | r2scan+rvv10 | 500 | In6Zr2Ta4F46 | 14.048 | 11 | −119100.53826 | 1.3762 6.8053 | −1.081 | 0.0100 |
| Our DFT code | r2scan+rvv10 | 500 | In6Zr2Ta4F46 | 13.621 | 11 | −119100.72918 | 1.7488 7.2719 | −0.641 | 0.0055 |
| Our DFT code | r2scan+rvv10 | 500 | In6Zr2Ta4F46 | 13.370 | 11 | −119100.75877 | 1.9880 7.5302 | −0.273 | 0.0041 |
| Our DFT code | r2scan+rvv10 | 500 | In6Zr2Ta4F46 | 13.485 | 11 | −119100.76331 | 1.8730 7.3928 | −0.635 | 0.0034 |
| Our DFT code | r2scan+rvv10 | 500 | In6Zr2Ta4F46 | 13.448 | 11 | −119100.77176 | 1.9075 7.4377 | −0.529 | 0.0048 |
| Our DFT code | r2scan+rvv10 | 500 | In6Zr2Ta4F46 | 13.425 | 11 | −119100.77221 | 1.9291 7.4622 | −0.488 | 0.0060 |
| Our DFT code | r2scan+rvv10 | 500 | In6Zr2Ta4F46 | 13.428 | 11 | −119100.77208 | 1.9276 7.4600 | −0.505 | 0.0068 |
| Our DFT code | r2scan+rvv10 | 500 | In6Zr2Ta4F46 | 14.144 | 11 | −119100.50569 | 1.2890 6.6005 | −1.543 | 0.0075 |
| Our DFT code | r2scan+rvv10 | 500 | In6Zr2Ta4F46 | 14.238 | 11 | −119100.10936 | 1.5289 6.5135 | −1.118 | 0.0070 |
| Our DFT code | r2scan+rvv10 | 500 | In6Zr2Ta4F46 | 14.300 | 11 | −119100.22839 | 1.3306 6.3875 | −1.590 | 0.0027 |
| Our DFT code | r2scan+rvv10 | 500 | In6Zr2Ta4F46 | 14.254 | 11 | −119100.45893 | 1.3608 6.5168 | −1.148 | 0.0073 |
| Our DFT code | r2scan+rvv10 | 500 | In6Zr2Ta4F46 | 14.020 | 11 | −119100.51051 | 1.5217 6.7236 | −0.886 | 0.0113 |
| Our DFT code | r2scan+rvv10 | 500 | In6Zr2Ta4F46 | 13.860 | 11 | −119100.55170 | 1.5383 6.9434 | −0.541 | 0.0044 |
| Our DFT code | r2scan+rvv10 | 500 | In6Zr2Ta4F46 | 13.675 | 11 | −119100.52826 | 1.6963 7.1611 | −0.185 | 0.0030 |
| Our DFT code | r2scan+rvv10 | 500 | In6Zr2Ta4F46 | 13.872 | 11 | −119100.58099 | 1.5324 6.9700 | −0.534 | 0.0056 |
| Our DFT code | r2scan+rvv10 | 500 | In6Zr2Ta4F46 | 13.912 | 11 | −119100.58646 | 1.5040 6.9401 | −0.580 | 0.0084 |
| Our DFT code | r2scan+rvv10 | 500 | In6Zr2Ta4F46 | 13.965 | 11 | −119100.58968 | 1.4700 6.9021 | −0.648 | 0.0035 |
| Our DFT code | r2scan+rvv10 | 500 | In6Zr2Ta4F46 | 13.956 | 11 | −119100.58986 | 1.4772 6.9098 | −0.629 | 0.0074 |
